# Inelastic neutron scattering: Sm4Au3Br11, polymorph S3

The nominal charges in Sm4Au3Br11 are Sm +2, Au +1 and Br -1.

Inelastic neutron scattering of polymorph S3: peaks of a powder's coherent one-phonon spectrum at 20 K, from the learned potential's phonons, averaged over Q from 2 to 10 1/Å
A peak is a bin, 0.32 meV wide, that stands over three combined standard errors above the dip between it and any higher one. The search starts after the first bin that lies wholly above 0.1 THz, and at most the ten highest are listed.
| Energy (meV) | THz | S (fm² per meV and atom) | Standard error of S over ten batches of directions |
| --- | --- | --- | --- |
| 3.1 | 0.74 | 0.3098 | ±0.0090 |
| 3.7 | 0.90 | 0.2307 | ±0.0081 |
| 5.0 | 1.21 | 0.1626 | ±0.0044 |
| 7.3 | 1.76 | 0.2082 | ±0.0037 |
| 7.9 | 1.92 | 0.1924 | ±0.0038 |
| 8.9 | 2.16 | 0.2046 | ±0.0054 |
| 10.5 | 2.55 | 0.2755 | ±0.0042 |
| 11.8 | 2.86 | 0.1976 | ±0.0046 |
| 14.1 | 3.41 | 0.1905 | ±0.0067 |
| 15.4 | 3.72 | 0.1745 | ±0.0033 |

Limits and warnings
The bars cover the sampling alone. Incoherent scattering, absorption, scattering by several phonons and the modes' widths are left out, as is which Q and E an instrument can reach.
For Sm in S3 41% of the rms force isn't harmonic at 600 K, so that element's motion is rough from there.
No separate long-range electric term is added to the phonons, so the splitting of longitudinal from transverse optical modes is missing at Γ and rough near it.
Neutrons are strongly absorbed by natural Sm, and that absorption is left out.
The potential has no spins, and magnetic scattering is left out.
The scattering length of Sm is complex and depends on energy, and one real number is used for it.

Wall time and hardware
The phonons, the pair distributions and the neutron spectra together, in the learned potential, for S3 (36 atoms in the cell): 28 s on one H100 and 20 CPU cores, both shared with up to five other calculations.
